# Searches of neighbouring compositions: SmMgScInF11

DFT here is VASP in r²SCAN+rVV10. “The potential” is a learned interatomic potential.

SmInF6, as DFT relaxed it:
Pmn21; a 6.800, b 6.095, c 4.634, α 90.0, β 90.0, γ 90.0
Sm 2a 0.000 0.125 0.565
In 2a 0.000 0.606 0.973
F 4b 0.813 0.441 0.652
F 4b 0.185 0.887 0.858
F 2a 0.000 0.270 0.089
F 2a 0.000 0.787 0.354
Sm has 9 F at 2.28–2.59 Å; In has 8 F at 2.08–2.30 Å.

The relaxation of SmInF6 on the coarser k-mesh, printed by the script:
step   energy/eV  volume/Å³  force/(eV/Å)  pressure/GPa  cycles
   1  -195.89336    192.308         0.244         1.051      11
   2   -195.9205     191.48        0.0483         0.191      11
   3  -195.92218     192.08        0.0088        -0.045      17

VASP's OSZICAR for SmInF6, on the final 5×4×4 k-mesh:
       N       E                     dE             d eps       ncg     rms          rms(c)
DAV:   1    -0.196087550312E+03   -0.19609E+03   -0.29739E+00  8688   0.154E+01    0.369E+00
DAV:   2    -0.195919903739E+03    0.16765E+00   -0.67277E-01  8712   0.121E+01    0.205E+00
DAV:   3    -0.195921209825E+03   -0.13061E-02   -0.11865E-01  9488   0.311E+00    0.203E+00
DAV:   4    -0.195922759552E+03   -0.15497E-02   -0.65013E-03  9072   0.106E+00    0.238E+00
DAV:   5    -0.195921191000E+03    0.15686E-02   -0.58409E-03  9176   0.182E+00    0.695E-01
DAV:   6    -0.195920962496E+03    0.22850E-03   -0.15738E-03  9488   0.604E-01    0.387E-01
DAV:   7    -0.195920893831E+03    0.68665E-04   -0.18969E-04  8584   0.275E-01    0.237E-01
DAV:   8    -0.195920858819E+03    0.35012E-04   -0.92723E-05  7624   0.175E-01    0.189E-01
DAV:   9    -0.195920836928E+03    0.21891E-04   -0.12061E-04  8584   0.403E-01    0.187E-02
DAV:  10    -0.195920834115E+03    0.28128E-05   -0.79296E-06  4136   0.692E-02
   1 F= -.19592083E+03 E0= -.19592083E+03  d E =-.342417E-12

Sm2InF9, as DFT relaxed it:
P1; a 6.271, b 8.241, c 11.388, α 93.7, β 90.8, γ 90.6
Sm 0.382 0.892 0.643
Sm 0.632 0.059 0.310
Sm 0.114 0.263 0.515
Sm 0.107 0.594 0.847
Sm 0.379 0.561 0.309
Sm 0.620 0.728 0.982
Sm 0.376 0.222 0.980
Sm 0.624 0.394 0.646
In 0.886 0.092 0.848
In 0.892 0.760 0.510
In 0.110 0.925 0.178
In 0.891 0.427 0.178
F 0.223 0.719 0.470
F 0.777 0.886 0.139
F 0.946 0.912 0.348
F 0.759 0.221 0.473
F 0.064 0.747 0.680
F 0.946 0.158 0.226
F 0.718 0.961 0.714
F 0.301 0.124 0.375
F 0.411 0.163 0.610
F 0.064 0.989 0.559
F 0.604 0.004 0.944
F 0.412 0.424 0.479
F 0.217 0.050 0.804
F 0.617 0.338 0.273
F 0.617 0.916 0.482
F 0.607 0.249 0.822
F 0.610 0.674 0.607
F 0.392 0.836 0.270
F 0.717 0.288 0.050
F 0.275 0.445 0.697
F 0.404 0.496 0.942
F 0.061 0.319 0.896
F 0.390 0.078 0.149
F 0.405 0.753 0.814
F 0.222 0.386 0.137
F 0.751 0.554 0.807
F 0.919 0.572 0.020
F 0.606 0.584 0.152
F 0.062 0.417 0.346
F 0.919 0.830 0.892
F 0.720 0.633 0.376
F 0.268 0.785 0.038
F 0.925 0.245 0.690
F 0.065 0.660 0.222
F 0.062 0.072 0.016
F 0.924 0.502 0.558
Sm has 8 or 9 F at 2.26–2.65 Å; In has 8 F at 2.08–2.35 Å.

The relaxation of Sm2InF9 on the coarser k-mesh, printed by the script:
step   energy/eV  volume/Å³  force/(eV/Å)  pressure/GPa  cycles
   1  -615.39845    590.003        0.2323         0.468      11
   2   -615.4706    586.216         0.071         0.221      14
   3  -615.47514    587.259        0.0269         0.026      17

VASP's OSZICAR for Sm2InF9, on the final 4×3×2 k-mesh:
       N       E                     dE             d eps       ncg     rms          rms(c)
DAV:   1    -0.615699062423E+03   -0.61570E+03   -0.88587E+00 13352   0.185E+01    0.399E+00
DAV:   2    -0.615491524042E+03    0.20754E+00   -0.11474E+00 13344   0.102E+01    0.203E+00
DAV:   3    -0.615482072127E+03    0.94519E-02   -0.27484E-01 14000   0.346E+00    0.170E+00
DAV:   4    -0.615483440311E+03   -0.13682E-02   -0.27287E-02 13680   0.151E+00    0.185E+00
DAV:   5    -0.615502280223E+03   -0.18840E-01   -0.13649E-01 13384   0.265E+00    0.316E+00
DAV:   6    -0.615511851893E+03   -0.95717E-02   -0.22809E-02 13328   0.930E-01    0.516E+00
DAV:   7    -0.615493883933E+03    0.17968E-01   -0.13921E-01 11768   0.204E+00    0.550E+00
DAV:   8    -0.615481532490E+03    0.12351E-01   -0.52657E-02 13640   0.169E+00    0.198E+00
DAV:   9    -0.615480595963E+03    0.93653E-03   -0.76020E-03 13776   0.633E-01    0.673E-01
DAV:  10    -0.615480227492E+03    0.36847E-03   -0.10398E-03 12304   0.311E-01    0.337E-01
DAV:  11    -0.615480146963E+03    0.80529E-04   -0.31062E-04  8128   0.134E-01    0.178E-02
DAV:  12    -0.615480152377E+03   -0.54145E-05   -0.72591E-05  7304   0.902E-02
   1 F= -.61548015E+03 E0= -.61548015E+03  d E =-.228158E-37

SmScF6, as DFT relaxed it:
Cmcm; a 3.943, b 15.199, c 6.471, α 90.0, β 90.0, γ 90.0
Sm 4c 0.000 0.717 0.250
Sc 4c 0.500 0.960 0.250
F 8f 0.000 0.574 0.435
F 4c 0.500 0.534 0.750
F 8f 0.000 0.808 0.958
F 4c 0.500 0.827 0.250
Sm has 10 F at 2.34–2.59 Å; Sc has 7 F at 1.97–2.12 Å.

The relaxation of SmScF6 on the coarser k-mesh, printed by the script:
step   energy/eV  volume/Å³  force/(eV/Å)  pressure/GPa  cycles
   1  -190.08422    195.135        0.0853        -0.312       8
   2  -190.09063    193.919        0.0145         0.055      12

VASP's OSZICAR for SmScF6, on the final 6×4×3 k-mesh:
       N       E                     dE             d eps       ncg     rms          rms(c)
DAV:   1    -0.190135088331E+03   -0.19014E+03   -0.27928E+00  7396   0.199E+01    0.134E+00
DAV:   2    -0.190094042726E+03    0.41046E-01   -0.22911E-01  7512   0.525E+00    0.678E-01
DAV:   3    -0.190089855910E+03    0.41868E-02   -0.52840E-02  8992   0.246E+00    0.315E-01
DAV:   4    -0.190090367861E+03   -0.51195E-03   -0.76318E-03  7944   0.870E-01    0.114E-01
DAV:   5    -0.190090327890E+03    0.39971E-04   -0.64886E-04  8984   0.288E-01    0.524E-02
DAV:   6    -0.190090352928E+03   -0.25038E-04   -0.17279E-04  7728   0.182E-01    0.109E-02
DAV:   7    -0.190090353439E+03   -0.51072E-06   -0.12696E-05  4620   0.552E-02
   1 F= -.19009035E+03 E0= -.19009035E+03  d E =-.114395E-39

ScF3, as DFT relaxed it:
Pm-3m; a 4.020, b 4.020, c 4.020, α 90.0, β 90.0, γ 90.0
Sc 1a 0.000 0.000 0.000
F 3d 0.500 0.000 0.000
Sc has 6 F at 2.01 Å.

The relaxation of ScF3 on the coarser k-mesh, printed by the script:
step  energy/eV  volume/Å³  force/(eV/Å)  pressure/GPa  cycles
   1   -39.0897     65.407             0        -0.666       8
   2  -39.09026      64.97             0         0.003      13

VASP's OSZICAR for ScF3, on the final 6×6×6 k-mesh:
       N       E                     dE             d eps       ncg     rms          rms(c)
DAV:   1    -0.391117558429E+02   -0.39112E+02   -0.61079E-01  1632   0.141E+01    0.864E-01
DAV:   2    -0.390919111793E+02    0.19845E-01   -0.29354E-02  2064   0.333E+00    0.335E-01
DAV:   3    -0.390914328415E+02    0.47834E-03   -0.44104E-03  1808   0.729E-01    0.169E-01
DAV:   4    -0.390912915753E+02    0.14127E-03   -0.81112E-04  2288   0.373E-01    0.416E-02
DAV:   5    -0.390912138432E+02    0.77732E-04   -0.10430E-04  2256   0.118E-01    0.235E-02
DAV:   6    -0.390912141220E+02   -0.27888E-06   -0.15145E-05  2304   0.779E-02    0.347E-03
DAV:   7    -0.390912017815E+02    0.12341E-04   -0.58770E-07  1248   0.807E-03    0.146E-03
DAV:   8    -0.390911996661E+02    0.21154E-05   -0.19181E-07  1312   0.615E-03    0.175E-04
DAV:   9    -0.390911992867E+02    0.37937E-06   -0.67053E-08  1008   0.404E-03
   1 F= -.39091199E+02 E0= -.39091199E+02  d E =-.122971E-53

The lowest states of the two searches for SmScF6, in the potential:
group  atoms  Å³/atom  meV/atom
Cmcm      16    12.20       0.0
Pmn21     16    11.71       7.5
Pmn21     16    11.72       7.5
P21/m     32    11.77       9.1
Pm        32    11.75      11.1
Pm        32    11.75      11.1
Pmn21     32    11.74      11.6
Pmn21     32    11.74      11.6
Cm        32    11.75      12.9
Cm        32    11.75      12.9
P21       32    11.98      13.8
Pm        32    11.79      14.5

The lowest of them:
Cmcm; a 3.945, b 15.264, c 6.482, α 90.0, β 90.0, γ 90.0
Sm 4c 0.000 0.716 0.250
Sc 4c 0.500 0.959 0.250
F 8f 0.000 0.574 0.435
F 4c 0.500 0.535 0.750
F 8f 0.000 0.807 0.957
F 4c 0.500 0.828 0.250
Sm has 10 F at 2.34–2.61 Å; Sc has 7 F at 1.97–2.12 Å.

The lowest states of the two searches for SmInF6, in the potential:
group  atoms  Å³/atom  meV/atom
Pmn21     16    12.02       0.0
Pmn21     16    12.02       0.0
P21/m     32    12.06       5.1
Pm        32    12.03       5.4
Pm        32    12.03       5.4
Cm        32    12.05       6.1
Pm        32    12.09       6.4
Pmn21     32    12.03       7.3
P21/c     32    12.18       7.4
Pm        32    12.02       8.1
P21/m     16    12.03       8.6
Pm        32    12.02      10.1

The lowest of them:
Pmn21; a 6.807, b 6.038, c 4.679, α 90.0, β 90.0, γ 90.0
Sm 2a 0.000 0.875 0.440
In 2a 0.000 0.395 0.027
F 4b 0.814 0.560 0.341
F 4b 0.184 0.115 0.146
F 2a 0.000 0.726 0.904
F 2a 0.000 0.212 0.655
Sm has 9 F at 2.27–2.66 Å; In has 8 F at 2.06–2.32 Å.

The lowest states of the two searches for SmMgF5, in the potential:
group    atoms  Å³/atom  meV/atom
P21/c       28    12.80       0.0
Pnma        28    12.58       2.7
Pnma        28    12.59       2.7
P21/c       28    13.04       3.1
C2/c        14    11.31       5.2
C2/c        14    11.31       5.2
C2/m        28    11.91       6.8
P21/m       14    13.20       8.7
P21/m       14    13.20       8.7
P212121     28    12.00       9.4
P212121     28    12.00       9.4
Cm          28    12.10      10.0

The lowest of them:
P21/c; a 10.947, b 5.064, c 6.708, α 90.0, β 105.4, γ 90.0
Sm 4e 0.838 0.529 0.067
Mg 4e 0.546 0.752 0.612
F 4e 0.962 0.668 0.833
F 4e 0.381 0.934 0.489
F 4e 0.725 0.832 0.228
F 4e 0.830 0.161 0.870
F 4e 0.459 0.429 0.643
Sm has 8 F at 2.27–2.47 Å; Mg has 6 F at 1.88–2.00 Å.

The lowest states of the two searches for MgScF5, in the potential:
group  atoms  Å³/atom  meV/atom
P21/c     28    10.63       0.0
C2/c      14    12.41       0.3
C2/c      14    12.41       0.3
P21/c     28    12.29       3.4
P21/c     28    12.29       3.4
P21       28    12.05       4.1
P21       28    12.23       9.2
P21       28    12.23       9.2
C2221     14    12.12       9.7
C2221     14    12.12       9.7
Pc        28    10.65      11.1
P2/m      56    12.70      11.9

The lowest of them:
P21/c; a 11.811, b 4.664, c 5.491, α 90.0, β 100.3, γ 90.0
Mg 4e 0.893 0.013 0.303
Sc 4e 0.641 0.530 0.421
F 4e 0.462 0.335 0.324
F 4e 0.046 0.188 0.377
F 4e 0.359 0.843 0.402
F 4e 0.176 0.668 0.525
F 4e 0.743 0.815 0.251
Mg has 6 F at 1.96–2.01 Å; Sc has 8 F at 1.98–2.32 Å.

The lowest states of the two searches for SmScInF9, in the potential:
group  atoms  Å³/atom  meV/atom
P-1       24    13.88       0.0
P-1       48    13.37       0.8
P-1       24    13.33       1.0
P1        48    13.41       2.5
P1        24    13.86       2.6
P1        24    13.86       2.6
P1        48    13.40       2.6
P1        48    13.40       2.8
P1        24    13.86       3.1
P-1       24    13.84       4.9
P1        24    13.35       8.2
P1        24    13.43      10.2

The lowest of them:
P-1; a 5.493, b 8.019, c 8.816, α 116.3, β 97.0, γ 100.5
Sm 2i 0.388 0.397 0.243
Sc 2i 0.257 0.844 0.156
In 2i 0.100 0.798 0.513
F 2i 0.595 0.975 0.333
F 2i 0.325 0.071 0.121
F 2i 0.097 0.975 0.370
F 2i 0.758 0.636 0.349
F 2i 0.975 0.716 0.685
F 2i 0.595 0.327 0.022
F 2i 0.632 0.363 0.464
F 2i 0.084 0.286 0.996
F 2i 0.777 0.338 0.731
Sm has 8 F at 2.28–2.47 Å; Sc has 6 F at 1.95–2.11 Å; In has 7 F at 2.02–2.27 Å.

The lowest of them:
Cc; a 11.351, b 6.322, c 8.788, α 90.0, β 116.3, γ 90.0
Mg 4a 0.119 0.749 0.926
Sc 4a 0.773 0.221 0.417
In 4a 0.463 0.719 0.930
F 4a 0.866 0.496 0.423
F 4a 0.685 0.220 0.168
F 4a 0.094 0.435 0.905
F 4a 0.868 0.203 0.672
F 4a 0.449 0.375 0.915
F 4a 0.054 0.221 0.185
F 4a 0.147 0.062 0.945
F 4a 0.286 0.618 0.934
Mg has 6 F at 1.92–2.05 Å; Sc has 7 F at 1.96–2.22 Å; In has 7 F at 2.01–2.26 Å.

The lowest states of the two searches for SmMgScF8, in the potential:
group  atoms  Å³/atom  meV/atom
Cmcm      22    12.78       0.0
Pnna      44    12.10       4.1
P21/c     44    11.50       4.3
P21/c     44    11.62      12.2
P-1       22    13.96      12.3
P-1       44    12.64      12.7
P-1       44    12.65      12.7
P-1       22    12.71      12.8
P-1       22    12.71      12.8
P1        22    12.01      12.8
P-1       44    12.42      12.9
P1        22    13.57      12.9

The lowest of them:
Cmcm; a 6.958, b 11.460, c 7.055, α 90.0, β 90.0, γ 90.0
Sm 4c 0.500 0.433 0.250
Mg 4c 0.500 0.249 0.750
Sc 4c 0.500 0.125 0.250
F 8g 0.300 0.261 0.250
F 8g 0.704 0.006 0.250
F 8f 0.500 0.388 0.933
F 8f 0.500 0.150 0.972
Sm has 8 F at 2.22–2.42 Å; Mg has 6 F at 1.93–2.09 Å; Sc has 6 F at 1.97–2.09 Å.

The lowest states of the two searches for SmMgInF8, in the potential:
group  atoms  Å³/atom  meV/atom
Pnna      44    12.31       0.0
Cmcm      22    13.03       2.4
Ccc2      22    12.81       7.8
Fmm2      11    12.85       7.8
Fmm2      11    12.85       7.8
Ccc2      22    12.81       7.8
P-1       44    12.53       8.8
Cc        22    12.46       9.3
Cc        22    12.46       9.3
P-1       44    12.52      10.2
P-1       44    12.52      10.2
C2        22    12.82      11.2

The lowest of them:
Pnna; a 10.804, b 7.271, c 6.897, α 90.0, β 90.0, γ 90.0
Sm 4d 0.819 0.250 0.750
Mg 4d 0.138 0.250 0.750
In 4d 0.468 0.250 0.750
F 8e 0.997 0.215 0.948
F 8e 0.106 0.504 0.810
F 8e 0.768 0.286 0.439
F 8e 0.636 0.072 0.736
Sm has 8 F at 2.23–2.39 Å; Mg has 6 F at 1.92–2.07 Å; In has 6 F at 2.01–2.23 Å.

The lowest states of the two searches for SmMgSc2F11, in the potential:
group  atoms  Å³/atom  meV/atom
P-1       30    13.43       0.0
P-1       15    13.59       3.9
P-1       15    13.59       3.9
P-1       30    12.65       5.3
Cm        15    13.44       6.4
P-1       30    13.39       9.3
P-1       30    13.38       9.4
P1        30    13.59       9.8
P1        30    13.31       9.9
P1        30    13.79      10.2
Cc        60    13.72      10.9
P1        30    13.79      11.4

The lowest of them:
P-1; a 6.713, b 7.608, c 8.930, α 100.2, β 90.9, γ 115.6
Sm 2i 0.829 0.158 0.066
Mg 2i 0.065 0.624 0.329
Sc 2i 0.707 0.911 0.462
Sc 2i 0.434 0.370 0.184
F 2i 0.657 0.780 0.643
F 2i 0.361 0.846 0.432
F 2i 0.529 0.887 0.901
F 2i 0.566 0.636 0.328
F 2i 0.230 0.969 0.720
F 1e 0.500 0.500 0.000
F 2i 0.858 0.270 0.856
F 2i 0.772 0.432 0.207
F 2i 0.834 0.840 0.982
F 2i 0.990 0.850 0.422
F 2i 0.850 0.587 0.779
F 1g 0.000 0.500 0.500
Sm has 8 F at 2.17–2.42 Å; Mg has 6 F at 1.89–2.04 Å; Sc has 7 F at 1.97–2.17 Å.

The lowest states of the two searches for SmMgIn2F11, in the potential:
group  atoms  Å³/atom  meV/atom
P-1       30    12.93       0.0
P-1       30    13.04       5.1
P1        30    13.15       5.3
P-1       60    13.33       7.0
P-1       30    13.32       7.1
P1        30    14.00       7.3
P1        30    13.85       7.9
P1        30    12.92       9.0
C2        30    14.05       9.6
P-1       30    13.73      11.0
P1        30    12.93      11.5
P1        30    14.05      12.1

The lowest of them:
P-1; a 5.488, b 5.699, c 13.015, α 84.7, β 84.6, γ 73.6
Sm 2i 0.218 0.231 0.719
Mg 1a 0.000 0.000 0.000
Mg 1h 0.500 0.500 0.500
In 2i 0.853 0.864 0.610
In 2i 0.560 0.663 0.881
F 2i 0.228 0.151 0.061
F 2i 0.532 0.864 0.725
F 2i 0.891 0.505 0.790
F 2i 0.931 0.013 0.734
F 2i 0.895 0.896 0.444
F 2i 0.285 0.658 0.015
F 2i 0.405 0.435 0.813
F 2i 0.239 0.997 0.877
F 2i 0.741 0.569 0.581
F 2i 0.555 0.184 0.581
F 2i 0.789 0.402 0.389
Sm has 8 F at 2.21–2.48 Å; Mg has 6 F at 1.91–2.13 Å; In has 7 F at 2.02–2.23 Å.

The lowest states of the two searches for SmIn2F9, in the potential:
group  atoms  Å³/atom  meV/atom
C2/c      24    14.48       0.0
C2/c      24    14.48       0.0
P-1       24    14.08       2.2
P-1       24    14.08       2.2
P-1       24    13.59       5.6
P-1       24    13.59       5.6
P21/c     48    12.91       8.1
P21/c     48    12.92       8.1
C2        24    13.61      11.8
P-1       48    12.89      12.8
P1        24    13.72      13.4
P1        24    13.72      13.4

The lowest of them:
C2/c; a 8.411, b 15.531, c 5.811, α 90.0, β 113.7, γ 90.0
Sm 4e 0.500 0.753 0.750
In 8f 0.251 0.588 0.900
F 8f 0.346 0.827 0.920
F 4e 0.500 0.960 0.250
F 8f 0.290 0.819 0.391
F 8f 0.812 0.999 0.183
F 8f 0.511 0.645 0.494
Sm has 8 F at 2.25–2.50 Å; In has 6 F at 2.04–2.15 Å.

The lowest states of the two searches for Sm2InF9, in the potential:
group  atoms  Å³/atom  meV/atom
P1        48    12.29       0.0
P1        48    12.30       1.4
Pc        48    12.31       2.5
P1        48    12.26       2.6
P-1       48    12.27       4.1
P1        48    12.32       4.1
P-1       24    11.78       5.2
P21/c     48    11.81       6.1
P-1       24    11.68       8.2
P21/m     24    12.18       9.2
P1        24    11.71      11.2
Pm        24    12.19      12.4

The lowest of them:
P1; a 6.223, b 8.272, c 11.479, α 93.0, β 90.8, γ 90.6
Sm 0.383 0.893 0.644
Sm 0.633 0.060 0.310
Sm 0.112 0.262 0.513
Sm 0.103 0.591 0.844
Sm 0.380 0.563 0.310
Sm 0.618 0.730 0.983
Sm 0.377 0.223 0.981
Sm 0.623 0.395 0.647
In 0.888 0.090 0.847
In 0.894 0.759 0.509
In 0.109 0.925 0.177
In 0.893 0.428 0.177
F 0.220 0.716 0.468
F 0.780 0.885 0.138
F 0.946 0.910 0.345
F 0.759 0.219 0.471
F 0.064 0.744 0.677
F 0.947 0.154 0.224
F 0.715 0.964 0.717
F 0.307 0.126 0.378
F 0.409 0.164 0.611
F 0.065 0.986 0.556
F 0.608 0.007 0.946
F 0.410 0.425 0.480
F 0.213 0.047 0.801
F 0.622 0.341 0.274
F 0.622 0.917 0.484
F 0.611 0.249 0.824
F 0.613 0.676 0.608
F 0.389 0.838 0.272
F 0.714 0.291 0.054
F 0.278 0.447 0.699
F 0.401 0.499 0.944
F 0.061 0.316 0.893
F 0.387 0.080 0.151
F 0.402 0.754 0.816
F 0.219 0.385 0.135
F 0.748 0.553 0.806
F 0.918 0.570 0.018
F 0.609 0.586 0.154
F 0.063 0.414 0.343
F 0.918 0.828 0.890
F 0.717 0.636 0.378
F 0.271 0.790 0.043
F 0.924 0.243 0.687
F 0.064 0.657 0.220
F 0.062 0.071 0.013
F 0.923 0.499 0.556
Sm has 8 or 9 F at 2.24–2.65 Å; In has 8 F at 2.06–2.38 Å.
